# Tests for magnetic moments: MnSn4HN3

The nominal charges in MnSn4HN3 are Mn +2, Sn +2, H -1 and N -3.

Our DFT code, spin-polarised r²SCAN+U with U in eV of Mn 5.16, polymorph F2 (state F2-22), seeded moments: free atoms (some lines and columns)
Crystal: 54 atoms, lattice volume = 956.967 Å³
Starting moments: Σ|m| = 30 μB on 6 of 54 sites
SCF iter   1: F=-173842.073073 eV  dr2=1.70e3  M=15.124 μB ∫|m|=16.278 μB
SCF iter   2: F=-175246.507582 eV  dr2=1.56e2  M=29.335 μB ∫|m|=29.857 μB
SCF iter   9: F=-175366.110452 eV  dr2=1.67e-1  M=29.148 μB ∫|m|=30.544 μB
SCF iter  16: F=-175366.208491 eV  dr2=5.38e-5  M=29.013 μB ∫|m|=30.684 μB
SCF converged after 16 iterations
Magnetization: 29.0129 μB (275.5065 up, 246.4935 down)
Absolute magnetization: 30.7041 μB (∫|ρ↑−ρ↓|, with the PAW one-centre terms)
E sigma→0 (E₀):  -175366.206232 eV

Our DFT code, spin-polarised r²SCAN+U with U in eV of Mn 5.16, polymorph F2 (state F2-22), seeded moments: nominal charges (some lines and columns)
Crystal: 54 atoms, lattice volume = 956.967 Å³
Starting moments: Σ|m| = 28.5 μB on 6 of 54 sites
SCF iter   1: dr2=1.89e3  M=13.482 μB ∫|m|=14.311 μB
SCF iter   2: dr2=1.30e2  M=27.365 μB ∫|m|=28.508 μB
SCF iter   9: dr2=1.20e-1  M=29.005 μB ∫|m|=30.792 μB
SCF iter  16: F=-175366.208518 eV  dr2=2.33e-5  M=29.014 μB ∫|m|=30.685 μB
SCF converged after 16 iterations
Magnetization: 29.0140 μB (275.5070 up, 246.4930 down)
Absolute magnetization: 30.7042 μB (∫|ρ↑−ρ↓|, with the PAW one-centre terms)
E sigma→0 (E₀):  -175366.206271 eV

Our DFT code, spin-polarised r²SCAN+U with U in eV of Mn 5.16, polymorph F2 (state F2-22), seeded moments: last state (some lines and columns)
Crystal: 54 atoms, lattice volume = 956.967 Å³
Starting moments: Σ|m| = 27.75 μB on 6 of 54 sites
SCF iter   1: dr2=1.98e3  M=12.621 μB ∫|m|=13.553 μB
SCF iter   2: dr2=1.26e2  M=27.799 μB ∫|m|=28.865 μB
SCF iter   9: dr2=2.49e-1  M=29.012 μB ∫|m|=30.738 μB
SCF iter  17: F=-175366.208523 eV  dr2=3.68e-6  M=29.014 μB ∫|m|=30.685 μB
SCF converged after 17 iterations
Magnetization: 29.0139 μB (275.5069 up, 246.4931 down)
Absolute magnetization: 30.7046 μB (∫|ρ↑−ρ↓|, with the PAW one-centre terms)
E sigma→0 (E₀):  -175366.206286 eV

Our DFT code, spin-polarised r²SCAN+U with U in eV of Mn 5.53, polymorph S1685, seeded moments: free atoms (some lines and columns)
Crystal: 18 atoms, lattice volume = 353.085 Å³
Starting moments: Σ|m| = 10 μB on 2 of 18 sites
SCF iter   1: F=-47922.070823 eV  dr2=1.10e4  M=1.399 μB ∫|m|=1.647 μB
SCF iter   2: F=-54127.348572 eV  dr2=4.50e3  M=5.081 μB ∫|m|=5.846 μB
SCF iter  10: F=-58453.569881 eV  dr2=1.29e-1  M=8.887 μB ∫|m|=10.442 μB
SCF iter  18: F=-58453.609729 eV  dr2=6.93e-6  M=8.869 μB ∫|m|=10.378 μB
SCF converged after 18 iterations
Magnetization: 8.8695 μB (91.4347 up, 82.5653 down)
Absolute magnetization: 10.3860 μB (∫|ρ↑−ρ↓|, with the PAW one-centre terms)
E sigma→0 (E₀):  -58453.605256 eV

Our DFT code, spin-polarised r²SCAN+U with U in eV of Mn 5.53, polymorph S1685, seeded moments: nominal charges (some lines and columns)
Crystal: 18 atoms, lattice volume = 353.085 Å³
Starting moments: Σ|m| = 9.5 μB on 2 of 18 sites
SCF iter   1: dr2=1.11e4  M=1.094 μB ∫|m|=1.406 μB
SCF iter   2: dr2=6.41e4  M=5.902 μB ∫|m|=6.124 μB
SCF iter  14: F=-58453.332099 eV  dr2=3.39e-1  M=8.837 μB ∫|m|=10.345 μB
SCF iter  27: F=-58453.609727 eV  dr2=1.34e-5  M=8.870 μB ∫|m|=10.379 μB
SCF converged after 27 iterations
Magnetization: 8.8697 μB (91.4348 up, 82.5652 down)
Absolute magnetization: 10.3866 μB (∫|ρ↑−ρ↓|, with the PAW one-centre terms)
E sigma→0 (E₀):  -58453.605252 eV

Our DFT code, spin-polarised r²SCAN+U with U in eV of Mn 5.53, polymorph S1685, seeded moments: last state (some lines and columns)
Crystal: 18 atoms, lattice volume = 353.085 Å³
Starting moments: Σ|m| = 9.25 μB on 4 of 18 sites
SCF iter   1: dr2=1.11e4  M=1.000 μB ∫|m|=1.298 μB
SCF iter   2: dr2=6.38e4  M=5.897 μB ∫|m|=6.137 μB
SCF iter  15: F=-58453.563052 eV  dr2=6.47e-2  M=9.006 μB ∫|m|=10.412 μB
SCF iter  29: F=-58453.609726 eV  dr2=1.04e-5  M=8.868 μB ∫|m|=10.378 μB
SCF converged after 29 iterations
Magnetization: 8.8680 μB (91.4340 up, 82.5660 down)
Absolute magnetization: 10.3863 μB (∫|ρ↑−ρ↓|, with the PAW one-centre terms)
E sigma→0 (E₀):  -58453.605282 eV

Our DFT code, spin-polarised r²SCAN+U with U in eV of Mn 4.44, polymorph S2103, seeded moments: free atoms (some lines and columns)
Crystal: 27 atoms, lattice volume = 554.363 Å³
Starting moments: Σ|m| = 15 μB on 3 of 27 sites
SCF iter   1: F=-84597.304105 eV  dr2=3.36e3  M=1.946 μB ∫|m|=2.339 μB
SCF iter   2: F=-85870.883591 eV  dr2=2.07e3  M=1.545 μB ∫|m|=2.917 μB
SCF iter  10: F=-87680.466598 eV  dr2=2.92e-1  M=13.739 μB ∫|m|=15.405 μB
SCF iter  18: F=-87680.605007 eV  dr2=1.43e-5  M=13.996 μB ∫|m|=15.575 μB
SCF converged after 18 iterations
Magnetization: 13.9958 μB (137.4979 up, 123.5021 down)
Absolute magnetization: 15.6002 μB (∫|ρ↑−ρ↓|, with the PAW one-centre terms)
E sigma→0 (E₀):  -87680.600426 eV

Our DFT code, spin-polarised r²SCAN+U with U in eV of Mn 4.44, polymorph S2103, seeded moments: nominal charges (some lines and columns)
Crystal: 27 atoms, lattice volume = 554.363 Å³
Starting moments: Σ|m| = 14.25 μB on 3 of 27 sites
SCF iter   1: dr2=3.42e3  M=1.711 μB ∫|m|=2.286 μB
SCF iter   2: dr2=1.86e2  M=11.746 μB ∫|m|=13.498 μB
SCF iter  12: F=-87678.350576 eV  dr2=3.66e0  M=13.479 μB ∫|m|=15.396 μB
SCF iter  23: F=-87680.605004 eV  dr2=2.46e-5  M=13.996 μB ∫|m|=15.575 μB
SCF converged after 23 iterations
Magnetization: 13.9959 μB (137.4980 up, 123.5020 down)
Absolute magnetization: 15.6000 μB (∫|ρ↑−ρ↓|, with the PAW one-centre terms)
E sigma→0 (E₀):  -87680.600446 eV

Our DFT code, spin-polarised r²SCAN+U with U in eV of Mn 4.44, polymorph S2103, seeded moments: last state (some lines and columns)
Crystal: 27 atoms, lattice volume = 554.363 Å³
Starting moments: Σ|m| = 13.65 μB on 3 of 27 sites
SCF iter   1: dr2=3.47e3  M=1.465 μB ∫|m|=2.066 μB
SCF iter   2: dr2=1.96e2  M=11.041 μB ∫|m|=12.804 μB
SCF iter   9: dr2=1.88e-1  M=13.999 μB ∫|m|=15.543 μB
SCF iter  17: F=-87680.605011 eV  dr2=8.69e-6  M=13.996 μB ∫|m|=15.575 μB
SCF converged after 17 iterations
Magnetization: 13.9960 μB (137.4980 up, 123.5020 down)
Absolute magnetization: 15.5997 μB (∫|ρ↑−ρ↓|, with the PAW one-centre terms)
E sigma→0 (E₀):  -87680.600474 eV

Our DFT code, spin-polarised r²SCAN+U with U in eV of Mn 4.53, polymorph F3-3, seeded moments: free atoms (some lines and columns)
Crystal: 54 atoms, lattice volume = 963.575 Å³
Starting moments: Σ|m| = 30 μB on 6 of 54 sites
SCF iter   1: F=-174881.227152 eV  dr2=5.97e2  M=20.789 μB ∫|m|=21.539 μB
SCF iter   2: F=-175336.398344 eV  dr2=5.53e1  M=29.435 μB ∫|m|=29.946 μB
SCF iter   7: F=-175367.397702 eV  dr2=7.57e-2  M=29.370 μB ∫|m|=30.717 μB
SCF iter  13: F=-175367.420103 eV  dr2=1.40e-5  M=29.365 μB ∫|m|=30.688 μB
SCF converged after 13 iterations
Magnetization: 29.3654 μB (275.6827 up, 246.3173 down)
Absolute magnetization: 30.7077 μB (∫|ρ↑−ρ↓|, with the PAW one-centre terms)
E sigma→0 (E₀):  -175367.416176 eV

Our DFT code, spin-polarised r²SCAN+U with U in eV of Mn 4.53, polymorph F3-3, seeded moments: nominal charges (some lines and columns)
Crystal: 54 atoms, lattice volume = 963.575 Å³
Starting moments: Σ|m| = 28.5 μB on 6 of 54 sites
SCF iter   1: dr2=7.50e2  M=18.808 μB ∫|m|=19.370 μB
SCF iter   2: dr2=6.25e1  M=29.430 μB ∫|m|=29.857 μB
SCF iter   8: dr2=2.55e-2  M=29.386 μB ∫|m|=30.728 μB
SCF iter  15: F=-175367.420103 eV  dr2=2.85e-5  M=29.367 μB ∫|m|=30.688 μB
SCF converged after 15 iterations
Magnetization: 29.3670 μB (275.6835 up, 246.3165 down)
Absolute magnetization: 30.7076 μB (∫|ρ↑−ρ↓|, with the PAW one-centre terms)
E sigma→0 (E₀):  -175367.416170 eV

Our DFT code, spin-polarised r²SCAN+U with U in eV of Mn 4.53, polymorph F3-3, seeded moments: last state (some lines and columns)
Crystal: 54 atoms, lattice volume = 963.575 Å³
Starting moments: Σ|m| = 27.92 μB on 6 of 54 sites
SCF iter   1: dr2=8.23e2  M=17.473 μB ∫|m|=18.270 μB
SCF iter   2: dr2=6.56e1  M=29.403 μB ∫|m|=29.858 μB
SCF iter   8: dr2=5.57e-2  M=29.332 μB ∫|m|=30.674 μB
SCF iter  14: F=-175367.420103 eV  dr2=1.45e-5  M=29.366 μB ∫|m|=30.687 μB
SCF converged after 14 iterations
Magnetization: 29.3660 μB (275.6830 up, 246.3170 down)
Absolute magnetization: 30.7073 μB (∫|ρ↑−ρ↓|, with the PAW one-centre terms)
E sigma→0 (E₀):  -175367.416176 eV

Our DFT code, spin-polarised r²SCAN+U with U in eV of Mn 4.87, polymorph F3 (state F3-4), seeded moments: free atoms (some lines and columns)
Crystal: 54 atoms, lattice volume = 962.187 Å³
Starting moments: Σ|m| = 30 μB on 6 of 54 sites
SCF iter   1: F=-173724.328152 eV  dr2=1.83e3  M=15.399 μB ∫|m|=16.268 μB
SCF iter   2: F=-175239.361490 eV  dr2=1.64e2  M=29.119 μB ∫|m|=29.966 μB
SCF iter   9: F=-175366.221992 eV  dr2=4.97e-1  M=28.553 μB ∫|m|=31.039 μB
SCF iter  17: F=-175366.504743 eV  dr2=1.13e-5  M=28.543 μB ∫|m|=30.998 μB
SCF converged after 17 iterations
Magnetization: 28.5429 μB (275.2714 up, 246.7286 down)
Absolute magnetization: 31.0211 μB (∫|ρ↑−ρ↓|, with the PAW one-centre terms)
E sigma→0 (E₀):  -175366.501345 eV

Our DFT code, spin-polarised r²SCAN+U with U in eV of Mn 4.87, polymorph F3 (state F3-4), seeded moments: nominal charges (some lines and columns)
Crystal: 54 atoms, lattice volume = 962.187 Å³
Starting moments: Σ|m| = 28.5 μB on 6 of 54 sites
SCF iter   1: dr2=2.07e3  M=12.929 μB ∫|m|=14.235 μB
SCF iter   2: dr2=1.63e2  M=28.980 μB ∫|m|=29.904 μB
SCF iter   9: dr2=4.21e-1  M=28.522 μB ∫|m|=31.209 μB
SCF iter  17: F=-175366.504737 eV  dr2=2.99e-5  M=28.543 μB ∫|m|=30.997 μB
SCF converged after 17 iterations
Magnetization: 28.5429 μB (275.2714 up, 246.7286 down)
Absolute magnetization: 31.0205 μB (∫|ρ↑−ρ↓|, with the PAW one-centre terms)
E sigma→0 (E₀):  -175366.501324 eV

Our DFT code, spin-polarised r²SCAN+U with U in eV of Mn 4.87, polymorph F3 (state F3-4), seeded moments: last state (some lines and columns)
Crystal: 54 atoms, lattice volume = 962.187 Å³
Starting moments: Σ|m| = 27.88 μB on 7 of 54 sites
SCF iter   1: dr2=2.24e3  M=11.680 μB ∫|m|=13.181 μB
SCF iter   2: dr2=1.61e2  M=28.950 μB ∫|m|=29.841 μB
SCF iter   9: dr2=2.09e-1  M=28.552 μB ∫|m|=31.030 μB
SCF iter  16: F=-175366.504731 eV  dr2=3.23e-5  M=28.543 μB ∫|m|=30.997 μB
SCF converged after 16 iterations
Magnetization: 28.5428 μB (275.2714 up, 246.7286 down)
Absolute magnetization: 31.0204 μB (∫|ρ↑−ρ↓|, with the PAW one-centre terms)
E sigma→0 (E₀):  -175366.501310 eV

Our DFT code, spin-polarised r²SCAN+U with U in eV of Mn 5.76, polymorph S1680, seeded moments: free atoms (some lines and columns)
Crystal: 36 atoms, lattice volume = 709.357 Å³
Starting moments: Σ|m| = 20 μB on 4 of 36 sites
SCF iter   1: F=-96364.848398 eV  dr2=2.16e4  M=2.435 μB ∫|m|=3.039 μB
SCF iter   2: dr2=1.31e5  M=11.816 μB ∫|m|=12.251 μB
SCF iter  11: F=-116905.813021 eV  dr2=7.78e-1  M=18.125 μB ∫|m|=20.618 μB
SCF iter  20: F=-116906.383965 eV  dr2=7.64e-6  M=17.961 μB ∫|m|=20.619 μB
SCF converged after 20 iterations
Magnetization: 17.9609 μB (182.9805 up, 165.0195 down)
Absolute magnetization: 20.6356 μB (∫|ρ↑−ρ↓|, with the PAW one-centre terms)
E sigma→0 (E₀):  -116906.380995 eV

Our DFT code, spin-polarised r²SCAN+U with U in eV of Mn 5.76, polymorph S1680, seeded moments: nominal charges (some lines and columns)
Crystal: 36 atoms, lattice volume = 709.357 Å³
Starting moments: Σ|m| = 19 μB on 4 of 36 sites
SCF iter   1: dr2=2.16e4  M=2.345 μB ∫|m|=2.873 μB
SCF iter   2: dr2=1.31e5  M=11.655 μB ∫|m|=12.378 μB
SCF iter  12: F=-116904.151417 eV  dr2=3.05e0  M=18.480 μB ∫|m|=20.540 μB
SCF iter  23: F=-116906.383960 eV  dr2=1.86e-5  M=17.961 μB ∫|m|=20.619 μB
SCF converged after 23 iterations
Magnetization: 17.9610 μB (182.9805 up, 165.0195 down)
Absolute magnetization: 20.6360 μB (∫|ρ↑−ρ↓|, with the PAW one-centre terms)
E sigma→0 (E₀):  -116906.380982 eV

Our DFT code, spin-polarised r²SCAN+U with U in eV of Mn 5.76, polymorph S1680, seeded moments: last state (some lines and columns)
Crystal: 36 atoms, lattice volume = 709.357 Å³
Starting moments: Σ|m| = 18.33 μB on 8 of 36 sites
SCF iter   1: dr2=2.16e4  M=2.006 μB ∫|m|=2.605 μB
SCF iter   2: dr2=6.38e3  M=14.504 μB ∫|m|=15.465 μB
SCF iter  15: F=-116902.876513 eV  dr2=4.97e0  M=17.453 μB ∫|m|=20.646 μB
SCF iter  29: F=-116906.383963 eV  dr2=1.28e-5  M=17.961 μB ∫|m|=20.620 μB
SCF converged after 29 iterations
Magnetization: 17.9612 μB (182.9806 up, 165.0194 down)
Absolute magnetization: 20.6367 μB (∫|ρ↑−ρ↓|, with the PAW one-centre terms)
E sigma→0 (E₀):  -116906.381019 eV

Our DFT code, spin-polarised r²SCAN+U with U in eV of Mn 5.52, polymorph S1686, seeded moments: free atoms (some lines and columns)
Crystal: 18 atoms, lattice volume = 351.535 Å³
Starting moments: Σ|m| = 10 μB on 2 of 18 sites
SCF iter   1: F=-47988.559158 eV  dr2=1.10e4  M=1.409 μB ∫|m|=1.608 μB
SCF iter   2: dr2=6.32e4  M=5.943 μB ∫|m|=6.090 μB
SCF iter  11: F=-58453.291433 eV  dr2=3.58e-1  M=8.757 μB ∫|m|=10.308 μB
SCF iter  20: F=-58453.539803 eV  dr2=1.35e-5  M=8.756 μB ∫|m|=10.354 μB
SCF converged after 20 iterations
Magnetization: 8.7561 μB (91.3780 up, 82.6220 down)
Absolute magnetization: 10.3629 μB (∫|ρ↑−ρ↓|, with the PAW one-centre terms)
E sigma→0 (E₀):  -58453.537231 eV

Our DFT code, spin-polarised r²SCAN+U with U in eV of Mn 5.52, polymorph S1686, seeded moments: nominal charges (some lines and columns)
Crystal: 18 atoms, lattice volume = 351.535 Å³
Starting moments: Σ|m| = 9.5 μB on 2 of 18 sites
SCF iter   1: dr2=1.10e4  M=1.300 μB ∫|m|=1.493 μB
SCF iter   2: dr2=6.34e4  M=5.897 μB ∫|m|=6.142 μB
SCF iter  11: F=-58452.637765 eV  dr2=1.26e0  M=8.750 μB ∫|m|=10.427 μB
SCF iter  21: F=-58453.539802 eV  dr2=8.97e-6  M=8.756 μB ∫|m|=10.354 μB
SCF converged after 21 iterations
Magnetization: 8.7563 μB (91.3782 up, 82.6218 down)
Absolute magnetization: 10.3629 μB (∫|ρ↑−ρ↓|, with the PAW one-centre terms)
E sigma→0 (E₀):  -58453.537211 eV

Our DFT code, spin-polarised r²SCAN+U with U in eV of Mn 5.52, polymorph S1686, seeded moments: last state (some lines and columns)
Crystal: 18 atoms, lattice volume = 351.535 Å³
Starting moments: Σ|m| = 9.24 μB on 4 of 18 sites
SCF iter   1: dr2=1.10e4  M=1.016 μB ∫|m|=1.325 μB
SCF iter   2: dr2=4.38e3  M=4.876 μB ∫|m|=5.732 μB
SCF iter  12: F=-58452.167166 eV  dr2=2.02e0  M=8.751 μB ∫|m|=10.352 μB
SCF iter  22: F=-58453.539803 eV  dr2=6.24e-6  M=8.756 μB ∫|m|=10.354 μB
SCF converged after 22 iterations
Magnetization: 8.7561 μB (91.3781 up, 82.6219 down)
Absolute magnetization: 10.3628 μB (∫|ρ↑−ρ↓|, with the PAW one-centre terms)
E sigma→0 (E₀):  -58453.537224 eV
